# Phonons of S198 in DFT: CaSm5Po4P3

Calculated with VASP (r²SCAN+rVV10) and phonopy.

## The displacements

| Run | Atom | Displacement (Å) | Energy above the undisplaced cell (meV) | Restoring force over displacement (eV/Å²) | Electronic steps |
| --- | --- | --- | --- | --- | --- |
| 1 | P 1 | 0.0200 −0.0001 −0.0001 | 0.98 | 5.505 | 11 |
| 2 | P 1 | −0.0057 0.0192 0.0001 | 1.01 | 5.155 | 11 |
| 3 | P 1 | −0.0015 −0.0005 0.0199 | 1.40 | 6.862 | 15 |
| 4 | P 2 | 0.0200 −0.0001 −0.0001 | 1.04 | 5.945 | 15 |
| 5 | P 2 | −0.0057 0.0192 0.0001 | 1.27 | 5.750 | 12 |
| 6 | P 2 | −0.0015 −0.0005 0.0199 | 1.37 | 7.080 | 11 |
| 7 | P 3 | 0.0200 −0.0001 −0.0001 | 1.40 | 5.976 | 15 |
| 8 | P 3 | −0.0057 0.0192 0.0001 | 1.02 | 5.692 | 12 |
| 9 | P 3 | −0.0015 −0.0005 0.0199 | 1.43 | 7.102 | 11 |
| 10 | P 4 | 0.0200 −0.0001 −0.0001 | 1.13 | 5.576 | 11 |
| 11 | P 4 | −0.0057 0.0192 0.0001 | 1.19 | 5.144 | 11 |
| 12 | P 4 | −0.0015 −0.0005 0.0199 | 1.34 | 7.005 | 12 |
| 13 | P 5 | 0.0200 −0.0001 −0.0001 | 0.84 | 5.084 | 11 |
| 14 | P 5 | −0.0057 0.0192 0.0001 | 1.10 | 4.589 | 12 |
| 15 | P 5 | −0.0015 −0.0005 0.0199 | 1.49 | 7.582 | 14 |
| 16 | P 6 | 0.0200 −0.0001 −0.0001 | 1.18 | 5.115 | 12 |
| 17 | P 6 | −0.0057 0.0192 0.0001 | 0.74 | 4.616 | 11 |
| 18 | P 6 | −0.0015 −0.0005 0.0199 | 1.53 | 7.516 | 11 |
| 19 | Ca 7 | 0.0200 −0.0001 −0.0001 | 0.71 | 3.520 | 14 |
| 20 | Ca 7 | −0.0057 0.0192 0.0001 | 0.54 | 2.827 | 12 |
| 21 | Ca 7 | −0.0015 −0.0005 0.0199 | 0.97 | 5.781 | 11 |
| 22 | Ca 8 | 0.0200 −0.0001 −0.0001 | 0.71 | 3.532 | 14 |
| 23 | Ca 8 | −0.0057 0.0192 0.0001 | 0.57 | 2.835 | 11 |
| 24 | Ca 8 | −0.0015 −0.0005 0.0199 | 1.14 | 5.624 | 16 |
| 25 | Sm 9 | 0.0200 −0.0001 −0.0001 | 1.21 | 6.294 | 11 |
| 26 | Sm 9 | −0.0057 0.0192 0.0001 | 1.18 | 5.927 | 12 |
| 27 | Sm 9 | −0.0015 −0.0005 0.0199 | 1.68 | 7.887 | 12 |
| 28 | Sm 10 | 0.0200 −0.0001 −0.0001 | 1.31 | 6.355 | 11 |
| 29 | Sm 10 | −0.0057 0.0192 0.0001 | 1.25 | 5.927 | 11 |
| 30 | Sm 10 | −0.0015 −0.0005 0.0199 | 1.49 | 7.915 | 11 |
| 31 | Sm 11 | 0.0200 −0.0001 −0.0001 | 0.98 | 6.081 | 11 |
| 32 | Sm 11 | −0.0057 0.0192 0.0001 | 1.49 | 6.928 | 11 |
| 33 | Sm 11 | −0.0015 −0.0005 0.0199 | 0.89 | 5.484 | 15 |
| 34 | Sm 12 | 0.0200 −0.0001 −0.0001 | 1.21 | 6.124 | 12 |
| 35 | Sm 12 | −0.0057 0.0192 0.0001 | 1.43 | 6.907 | 12 |
| 36 | Sm 12 | −0.0015 −0.0005 0.0199 | 1.36 | 5.579 | 11 |
| 37 | Sm 13 | 0.0200 −0.0001 −0.0001 | 1.34 | 6.858 | 11 |
| 38 | Sm 13 | −0.0057 0.0192 0.0001 | 1.45 | 6.744 | 11 |
| 39 | Sm 13 | −0.0015 −0.0005 0.0199 | 1.27 | 6.003 | 12 |
| 40 | Sm 14 | 0.0200 −0.0001 −0.0001 | 0.94 | 5.183 | 12 |
| 41 | Sm 14 | −0.0057 0.0192 0.0001 | 1.09 | 5.893 | 12 |
| 42 | Sm 14 | −0.0015 −0.0005 0.0199 | 1.28 | 7.624 | 12 |
| 43 | Sm 15 | 0.0200 −0.0001 −0.0001 | 1.07 | 5.202 | 16 |
| 44 | Sm 15 | −0.0057 0.0192 0.0001 | 1.08 | 5.913 | 12 |
| 45 | Sm 15 | −0.0015 −0.0005 0.0199 | 1.65 | 7.769 | 11 |
| 46 | Sm 16 | 0.0200 −0.0001 −0.0001 | 1.31 | 7.218 | 14 |
| 47 | Sm 16 | −0.0057 0.0192 0.0001 | 1.42 | 6.902 | 12 |
| 48 | Sm 16 | −0.0015 −0.0005 0.0199 | 1.24 | 5.803 | 12 |
| 49 | Sm 17 | 0.0200 −0.0001 −0.0001 | 1.64 | 7.219 | 12 |
| 50 | Sm 17 | −0.0057 0.0192 0.0001 | 1.23 | 6.925 | 12 |
| 51 | Sm 17 | −0.0015 −0.0005 0.0199 | 1.19 | 5.947 | 12 |
| 52 | Sm 18 | 0.0200 −0.0001 −0.0001 | 1.47 | 6.845 | 12 |
| 53 | Sm 18 | −0.0057 0.0192 0.0001 | 1.39 | 6.764 | 11 |
| 54 | Sm 18 | −0.0015 −0.0005 0.0199 | 1.17 | 5.896 | 14 |
| 55 | Po 19 | 0.0200 −0.0001 −0.0001 | 1.19 | 6.111 | 11 |
| 56 | Po 19 | −0.0057 0.0192 0.0001 | 0.83 | 4.611 | 12 |
| 57 | Po 19 | −0.0015 −0.0005 0.0199 | 1.10 | 5.494 | 11 |
| 58 | Po 20 | 0.0200 −0.0001 −0.0001 | 0.93 | 4.126 | 11 |
| 59 | Po 20 | −0.0057 0.0192 0.0001 | 0.82 | 4.953 | 14 |
| 60 | Po 20 | −0.0015 −0.0005 0.0199 | 0.86 | 6.246 | 12 |
| 61 | Po 21 | 0.0200 −0.0001 −0.0001 | 0.97 | 4.109 | 11 |
| 62 | Po 21 | −0.0057 0.0192 0.0001 | 1.04 | 5.011 | 12 |
| 63 | Po 21 | −0.0015 −0.0005 0.0199 | 0.94 | 6.267 | 11 |
| 64 | Po 22 | 0.0200 −0.0001 −0.0001 | 1.63 | 6.673 | 11 |
| 65 | Po 22 | −0.0057 0.0192 0.0001 | 1.49 | 7.308 | 14 |
| 66 | Po 22 | −0.0015 −0.0005 0.0199 | 0.97 | 3.289 | 12 |
| 67 | Po 23 | 0.0200 −0.0001 −0.0001 | 0.31 | 2.547 | 11 |
| 68 | Po 23 | −0.0057 0.0192 0.0001 | 0.99 | 4.591 | 11 |
| 69 | Po 23 | −0.0015 −0.0005 0.0199 | 0.96 | 5.122 | 12 |
| 70 | Po 24 | 0.0200 −0.0001 −0.0001 | 1.21 | 6.676 | 11 |
| 71 | Po 24 | −0.0057 0.0192 0.0001 | 1.23 | 5.894 | 11 |
| 72 | Po 24 | −0.0015 −0.0005 0.0199 | 0.76 | 4.406 | 14 |
| 73 | Po 25 | 0.0200 −0.0001 −0.0001 | 1.51 | 6.684 | 14 |
| 74 | Po 25 | −0.0057 0.0192 0.0001 | 1.02 | 5.945 | 12 |
| 75 | Po 25 | −0.0015 −0.0005 0.0199 | 1.16 | 4.281 | 11 |
| 76 | Po 26 | 0.0200 −0.0001 −0.0001 | 1.19 | 6.707 | 14 |
| 77 | Po 26 | −0.0057 0.0192 0.0001 | 1.55 | 7.362 | 11 |
| 78 | Po 26 | −0.0015 −0.0005 0.0199 | 0.99 | 3.161 | 12 |
| 79 | P 1 | −0.0200 0.0001 0.0001 | 1.23 | 5.522 | 15 |
| 80 | P 1 | 0.0057 −0.0192 −0.0001 | 1.06 | 5.154 | 14 |
| 81 | P 1 | 0.0015 0.0005 −0.0199 | 1.35 | 6.872 | 12 |
| 82 | P 2 | −0.0200 0.0001 0.0001 | 1.35 | 6.045 | 12 |
| 83 | P 2 | 0.0057 −0.0192 −0.0001 | 1.03 | 5.729 | 15 |
| 84 | P 2 | 0.0015 0.0005 −0.0199 | 1.46 | 7.108 | 12 |
| 85 | P 3 | −0.0200 0.0001 0.0001 | 0.97 | 5.907 | 11 |
| 86 | P 3 | 0.0057 −0.0192 −0.0001 | 1.27 | 5.776 | 12 |
| 87 | P 3 | 0.0015 0.0005 −0.0199 | 1.43 | 7.154 | 12 |
| 88 | P 4 | −0.0200 0.0001 0.0001 | 1.09 | 5.507 | 14 |
| 89 | P 4 | 0.0057 −0.0192 −0.0001 | 0.87 | 5.158 | 12 |
| 90 | P 4 | 0.0015 0.0005 −0.0199 | 1.43 | 6.843 | 11 |
| 91 | P 5 | −0.0200 0.0001 0.0001 | 1.19 | 5.127 | 11 |
| 92 | P 5 | 0.0057 −0.0192 −0.0001 | 0.73 | 4.590 | 12 |
| 93 | P 5 | 0.0015 0.0005 −0.0199 | 1.53 | 7.495 | 11 |
| 94 | P 6 | −0.0200 0.0001 0.0001 | 0.87 | 5.156 | 11 |
| 95 | P 6 | 0.0057 −0.0192 −0.0001 | 1.10 | 4.584 | 15 |
| 96 | P 6 | 0.0015 0.0005 −0.0199 | 1.47 | 7.500 | 11 |
| 97 | Ca 7 | −0.0200 0.0001 0.0001 | 0.70 | 3.543 | 14 |
| 98 | Ca 7 | 0.0057 −0.0192 −0.0001 | 0.59 | 2.829 | 11 |
| 99 | Ca 7 | 0.0015 0.0005 −0.0199 | 1.32 | 5.719 | 14 |
| 100 | Ca 8 | −0.0200 0.0001 0.0001 | 0.69 | 3.498 | 11 |
| 101 | Ca 8 | 0.0057 −0.0192 −0.0001 | 0.56 | 2.835 | 12 |
| 102 | Ca 8 | 0.0015 0.0005 −0.0199 | 1.12 | 5.687 | 11 |
| 103 | Sm 9 | −0.0200 0.0001 0.0001 | 1.31 | 6.338 | 12 |
| 104 | Sm 9 | 0.0057 −0.0192 −0.0001 | 1.18 | 5.899 | 14 |
| 105 | Sm 9 | 0.0015 0.0005 −0.0199 | 1.49 | 7.965 | 12 |
| 106 | Sm 10 | −0.0200 0.0001 0.0001 | 1.22 | 6.303 | 12 |
| 107 | Sm 10 | 0.0057 −0.0192 −0.0001 | 1.12 | 5.932 | 12 |
| 108 | Sm 10 | 0.0015 0.0005 −0.0199 | 1.65 | 7.842 | 15 |
| 109 | Sm 11 | −0.0200 0.0001 0.0001 | 1.45 | 6.120 | 12 |
| 110 | Sm 11 | 0.0057 −0.0192 −0.0001 | 1.28 | 6.922 | 12 |
| 111 | Sm 11 | 0.0015 0.0005 −0.0199 | 1.33 | 5.576 | 12 |
| 112 | Sm 12 | −0.0200 0.0001 0.0001 | 1.23 | 6.086 | 12 |
| 113 | Sm 12 | 0.0057 −0.0192 −0.0001 | 1.33 | 6.913 | 12 |
| 114 | Sm 12 | 0.0015 0.0005 −0.0199 | 0.86 | 5.530 | 12 |
| 115 | Sm 13 | −0.0200 0.0001 0.0001 | 1.40 | 6.850 | 12 |
| 116 | Sm 13 | 0.0057 −0.0192 −0.0001 | 1.25 | 6.756 | 14 |
| 117 | Sm 13 | 0.0015 0.0005 −0.0199 | 1.10 | 5.869 | 15 |
| 118 | Sm 14 | −0.0200 0.0001 0.0001 | 1.12 | 5.200 | 11 |
| 119 | Sm 14 | 0.0057 −0.0192 −0.0001 | 1.26 | 5.906 | 12 |
| 120 | Sm 14 | 0.0015 0.0005 −0.0199 | 1.79 | 7.740 | 11 |
| 121 | Sm 15 | −0.0200 0.0001 0.0001 | 1.00 | 5.162 | 11 |
| 122 | Sm 15 | 0.0057 −0.0192 −0.0001 | 1.29 | 5.896 | 11 |
| 123 | Sm 15 | 0.0015 0.0005 −0.0199 | 1.43 | 7.672 | 15 |
| 124 | Sm 16 | −0.0200 0.0001 0.0001 | 1.58 | 7.222 | 11 |
| 125 | Sm 16 | 0.0057 −0.0192 −0.0001 | 1.35 | 6.931 | 12 |
| 126 | Sm 16 | 0.0015 0.0005 −0.0199 | 1.11 | 5.933 | 11 |
| 127 | Sm 17 | −0.0200 0.0001 0.0001 | 1.25 | 7.216 | 14 |
| 128 | Sm 17 | 0.0057 −0.0192 −0.0001 | 1.53 | 6.891 | 12 |
| 129 | Sm 17 | 0.0015 0.0005 −0.0199 | 1.17 | 5.795 | 15 |
| 130 | Sm 18 | −0.0200 0.0001 0.0001 | 1.27 | 6.855 | 12 |
| 131 | Sm 18 | 0.0057 −0.0192 −0.0001 | 1.31 | 6.748 | 12 |
| 132 | Sm 18 | 0.0015 0.0005 −0.0199 | 1.23 | 6.048 | 14 |
| 133 | Po 19 | −0.0200 0.0001 0.0001 | 1.24 | 6.053 | 12 |
| 134 | Po 19 | 0.0057 −0.0192 −0.0001 | 1.03 | 4.620 | 16 |
| 135 | Po 19 | 0.0015 0.0005 −0.0199 | 1.07 | 5.417 | 12 |
| 136 | Po 20 | −0.0200 0.0001 0.0001 | 0.72 | 4.134 | 11 |
| 137 | Po 20 | 0.0057 −0.0192 −0.0001 | 1.18 | 5.051 | 14 |
| 138 | Po 20 | 0.0015 0.0005 −0.0199 | 1.64 | 6.214 | 15 |
| 139 | Po 21 | −0.0200 0.0001 0.0001 | 0.67 | 4.155 | 12 |
| 140 | Po 21 | 0.0057 −0.0192 −0.0001 | 0.92 | 4.938 | 11 |
| 141 | Po 21 | 0.0015 0.0005 −0.0199 | 1.58 | 6.341 | 12 |
| 142 | Po 22 | −0.0200 0.0001 0.0001 | 1.06 | 6.794 | 12 |
| 143 | Po 22 | 0.0057 −0.0192 −0.0001 | 1.44 | 7.346 | 12 |
| 144 | Po 22 | 0.0015 0.0005 −0.0199 | 0.29 | 3.006 | 12 |
| 145 | Po 23 | −0.0200 0.0001 0.0001 | 0.68 | 2.464 | 12 |
| 146 | Po 23 | 0.0057 −0.0192 −0.0001 | 0.88 | 4.680 | 15 |
| 147 | Po 23 | 0.0015 0.0005 −0.0199 | 1.07 | 5.048 | 15 |
| 148 | Po 24 | −0.0200 0.0001 0.0001 | 1.46 | 6.697 | 12 |
| 149 | Po 24 | 0.0057 −0.0192 −0.0001 | 1.12 | 5.926 | 15 |
| 150 | Po 24 | 0.0015 0.0005 −0.0199 | 0.95 | 4.231 | 12 |
| 151 | Po 25 | −0.0200 0.0001 0.0001 | 1.19 | 6.754 | 14 |
| 152 | Po 25 | 0.0057 −0.0192 −0.0001 | 1.36 | 5.918 | 11 |
| 153 | Po 25 | 0.0015 0.0005 −0.0199 | 0.57 | 4.324 | 11 |
| 154 | Po 26 | −0.0200 0.0001 0.0001 | 1.50 | 6.729 | 11 |
| 155 | Po 26 | 0.0057 −0.0192 −0.0001 | 1.39 | 7.299 | 11 |
| 156 | Po 26 | 0.0015 0.0005 −0.0199 | 0.27 | 3.203 | 12 |

## The run that the report quotes

```
DAV:   6    -0.881674905380E+03   -0.26046E-03   -0.40343E-03 10872   0.247E-01    0.128E-01
DAV:   7    -0.881674912525E+03   -0.71445E-05   -0.26535E-04 12144   0.731E-02    0.113E-01
DAV:   8    -0.881674893258E+03    0.19267E-04   -0.58988E-05 10304   0.307E-02    0.481E-02
DAV:   9    -0.881674903987E+03   -0.10730E-04   -0.46568E-05 10376   0.370E-02    0.145E-02
DAV:  10    -0.881674900503E+03    0.34841E-05   -0.90376E-06  8240   0.156E-02    0.797E-03
DAV:  11    -0.881674901998E+03   -0.14948E-05   -0.40930E-06  6712   0.822E-03    0.283E-03
DAV:  12    -0.881674901640E+03    0.35774E-06   -0.43309E-07  4960   0.602E-03
   1 F= -.88167490E+03 E0= -.88167035E+03  d E =-.909410E-02
```

```
  FREE ENERGIE OF THE ION-ELECTRON SYSTEM (eV)
  ---------------------------------------------------
  free  energy   TOTEN  =      -881.67490164 eV

  energy  without entropy=     -881.66580754  energy(sigma->0) =     -881.67035459
 POSITION                                       TOTAL-FORCE (eV/Angst)
 -----------------------------------------------------------------------------------
     -0.62526      4.34659      3.76351         0.004593      0.004584      0.003357
      3.06840      5.43430      5.54962         0.023768      0.000622     -0.031889
     -0.56653      6.59293      7.36365        -0.016671      0.006319     -0.017250
      3.12515      7.68254      9.14968        -0.000766     -0.007836     -0.007108
      4.26872      1.24944      5.49548         0.008554     -0.007096     -0.000372
      0.70759      2.45897      7.38453        -0.006698      0.005954     -0.017594
      4.30987      8.07273      6.49893         0.002950      0.008801      0.011756
      5.64978      3.90565      6.38409         0.001557     -0.005677      0.002989
      1.79055      5.13366      8.08246        -0.004921     -0.015910      0.153880
      0.71348      6.89425      4.81036        -0.017992      0.013676     -0.019405
     -1.86546      6.33587      9.92170         0.016175     -0.010422      0.012844
      4.36484      5.69214      2.99082         0.008278     -0.000909     -0.027309
      0.42754      4.65703      1.13185         0.005264     -0.002854     -0.013146
      3.07346      0.79973      8.05768         0.011337      0.008942      0.018417
      1.90249      2.90799      4.82189        -0.005869     -0.015991     -0.021400
     -0.58748      1.92534      9.85455         0.007816      0.008533     -0.001096
      5.56563      1.78257      3.02581        -0.011488      0.003579     -0.001753
      2.07554      7.37100     11.78092        -0.011342     -0.016123     -0.012614
      4.49720      5.81405     12.90654        -0.000227      0.005349      0.004188
      1.82002      7.39920      1.84808        -0.005123      0.007492      0.025146
      0.68313      4.62896     11.05947         0.003091      0.003159     -0.020084
      0.70326      0.19767      3.61797        -0.014051     -0.007696     -0.015569
      5.72967      1.66006     12.88783         0.008672     -0.000278      0.007697
      3.03415      3.08451      1.78967         0.007054     -0.000041      0.009538
      1.94067      0.62039     11.09350        -0.008047      0.006943     -0.017687
      4.27195      3.50999      9.27309        -0.005916      0.006881     -0.025536
 -----------------------------------------------------------------------------------
    total drift:                               -0.000665     -0.001150      0.004210
```

## Frequencies at the wave vectors that the supercell holds, in THz
